# A shear to the peak of the stress for F1-1: K2Ca2Ge3F18

Its self-consistent runs, the preliminary ones and those for corrections included. Energies and band edges depend on the cutoff and k-points, and different programs and functionals share no zero. A gap that is reported also takes in k-points off these meshes
| Program | Functional | Cutoff (eV) | Cell | Å³/atom | k-points | Energy (eV) | Band edges on its mesh (eV) | Pressure (GPa) | Largest force (eV/Å) |
| --- | --- | --- | --- | --- | --- | --- | --- | --- | --- |
| Our DFT code | r2scan+rvv10 | 500 | K4Ca4Ge6F36 | 13.857 | 8 | −68455.16647 | 0.8202 7.9469 | 0.000 | 0.0038 |
| Our DFT code | r2scan+rvv10 | 500 | K4Ca4Ge6F36 | 13.857 | 22 | −68455.16651 | 0.8202 7.9469 | 0.000 | 0.0038 |
| Our DFT code | r2scan+rvv10 | 500 | K4Ca4Ge6F36 | 13.857 | 14 | −68455.15885 | 0.8217 7.9466 | 0.004 | 0.0016 |
| Our DFT code | r2scan+rvv10 | 500 | K4Ca4Ge6F36 | 13.996 | 14 | −68455.14729 | 0.7363 7.8305 | −0.388 | 0.0017 |
| Our DFT code | r2scan+rvv10 | 500 | K4Ca4Ge6F36 | 13.996 | 14 | −68455.14203 | 0.7418 7.8196 | −0.474 | 0.0019 |
| Our DFT code | r2scan+rvv10 | 500 | K4Ca4Ge6F36 | 13.996 | 14 | −68455.14587 | 0.7373 7.8287 | −0.410 | 0.0006 |
| Our DFT code | r2scan+rvv10 | 500 | K4Ca4Ge6F36 | 13.857 | 14 | −68455.15237 | 0.8207 7.9464 | 0.007 | 0.0011 |
| Our DFT code | r2scan+rvv10 | 500 | K4Ca4Ge6F36 | 13.857 | 14 | −68455.15382 | 0.8272 7.9427 | −0.025 | 0.0015 |
| Our DFT code | r2scan+rvv10 | 500 | K4Ca4Ge6F36 | 13.858 | 14 | −68455.15886 | 0.8210 7.9456 | −0.001 | 0.0021 |
| Our DFT code | r2scan+rvv10 | 500 | K4Ca4Ge6F36 | 13.858 | 14 | −68455.15887 | 0.8212 7.9458 | 0.001 | 0.0013 |
| Our DFT code | r2scan+rvv10 | 500 | K4Ca4Ge6F36 | 13.862 | 14 | −68455.04413 | 0.8405 7.9394 | 0.049 | 0.0020 |
| Our DFT code | r2scan+rvv10 | 500 | K4Ca4Ge6F36 | 13.877 | 14 | −68455.04420 | 0.8299 7.9259 | −0.001 | 0.0006 |
| Our DFT code | r2scan+rvv10 | 500 | K4Ca4Ge6F36 | 13.903 | 14 | −68454.68900 | 0.8636 7.8937 | 0.107 | 0.0008 |
| Our DFT code | r2scan+rvv10 | 500 | K4Ca4Ge6F36 | 13.940 | 14 | −68454.69125 | 0.8397 7.8627 | −0.005 | 0.0007 |
| Our DFT code | r2scan+rvv10 | 500 | K4Ca4Ge6F36 | 14.002 | 14 | −68454.17288 | 0.8776 7.7897 | −0.055 | 0.0002 |
| Our DFT code | r2scan+rvv10 | 500 | K4Ca4Ge6F36 | 13.993 | 14 | −68454.19630 | 0.8933 7.7994 | −0.067 | 0.0010 |
| Our DFT code | r2scan+rvv10 | 500 | K4Ca4Ge6F36 | 13.965 | 14 | −68454.20055 | 0.9173 7.8226 | −0.003 | 0.0020 |
| Our DFT code | r2scan+rvv10 | 500 | K4Ca4Ge6F36 | 13.962 | 14 | −68454.20083 | 0.9205 7.8249 | 0.004 | 0.0017 |
| Our DFT code | r2scan+rvv10 | 500 | K4Ca4Ge6F36 | 13.982 | 14 | −68453.64278 | 0.9845 7.7915 | −0.074 | 0.0011 |
| Our DFT code | r2scan+rvv10 | 500 | K4Ca4Ge6F36 | 13.954 | 14 | −68453.63034 | 1.0171 7.8119 | 0.024 | 0.0019 |
| Our DFT code | r2scan+rvv10 | 500 | K4Ca4Ge6F36 | 13.955 | 14 | −68453.63019 | 1.0166 7.8111 | 0.029 | 0.0013 |
| Our DFT code | r2scan+rvv10 | 500 | K4Ca4Ge6F36 | 13.962 | 14 | −68453.63262 | 1.0114 7.8051 | 0.012 | 0.0004 |
| Our DFT code | r2scan+rvv10 | 500 | K4Ca4Ge6F36 | 13.960 | 14 | −68452.96027 | 1.1189 7.7923 | 0.050 | 0.0008 |
| Our DFT code | r2scan+rvv10 | 500 | K4Ca4Ge6F36 | 13.980 | 14 | −68452.96820 | 1.0934 7.7759 | 0.048 | 0.0007 |
| Our DFT code | r2scan+rvv10 | 500 | K4Ca4Ge6F36 | 14.018 | 14 | −68452.98362 | 1.0434 7.7471 | 0.003 | 0.0011 |
| Our DFT code | r2scan+rvv10 | 500 | K4Ca4Ge6F36 | 14.074 | 14 | −68452.58667 | 1.0477 7.7219 | −0.520 | 0.0086 |
| Our DFT code | r2scan+rvv10 | 500 | K4Ca4Ge6F36 | 13.852 | 14 | −68452.67621 | 1.2751 7.8896 | 0.028 | 0.0038 |
| Our DFT code | r2scan+rvv10 | 500 | K4Ca4Ge6F36 | 13.794 | 14 | −68452.67751 | 1.3775 7.9189 | 0.105 | 0.0026 |
| Our DFT code | r2scan+rvv10 | 500 | K4Ca4Ge6F36 | 13.809 | 14 | −68452.68182 | 1.3656 7.8985 | 0.048 | 0.0022 |
| Our DFT code | r2scan+rvv10 | 500 | K4Ca4Ge6F36 | 13.834 | 14 | −68452.69142 | 1.3002 7.8514 | −0.116 | 0.0060 |
| Our DFT code | r2scan+rvv10 | 500 | K4Ca4Ge6F36 | 13.848 | 14 | −68452.71200 | 1.2954 7.8345 | −0.076 | 0.0065 |
| Our DFT code | r2scan+rvv10 | 500 | K4Ca4Ge6F36 | 13.917 | 14 | −68452.79672 | 1.2122 7.7313 | −0.338 | 0.0104 |
| Our DFT code | r2scan+rvv10 | 500 | K4Ca4Ge6F36 | 13.927 | 14 | −68452.87948 | 1.1819 7.7084 | −0.855 | 0.0065 |
| Our DFT code | r2scan+rvv10 | 500 | K4Ca4Ge6F36 | 13.927 | 14 | −68453.38761 | 1.3795 7.7662 | −1.391 | 0.0082 |
| Our DFT code | r2scan+rvv10 | 500 | K4Ca4Ge6F36 | 13.554 | 14 | −68453.51288 | 1.5078 8.0608 | −0.791 | 0.0052 |
| Our DFT code | r2scan+rvv10 | 500 | K4Ca4Ge6F36 | 13.136 | 14 | −68453.55286 | 1.8877 8.4492 | 0.472 | 0.0100 |
| Our DFT code | r2scan+rvv10 | 500 | K4Ca4Ge6F36 | 13.125 | 14 | −68453.64602 | 1.8879 8.4472 | 0.277 | 0.0055 |
| Our DFT code | r2scan+rvv10 | 500 | K4Ca4Ge6F36 | 13.261 | 14 | −68453.69114 | 1.7522 8.3253 | −0.098 | 0.0116 |
| Our DFT code | r2scan+rvv10 | 500 | K4Ca4Ge6F36 | 13.990 | 14 | −68453.31316 | 1.0347 7.7731 | −0.007 | 0.0005 |
| Our DFT code | r2scan+rvv10 | 500 | K4Ca4Ge6F36 | 13.986 | 14 | −68453.31347 | 1.0415 7.7759 | −0.009 | 0.0004 |
| Our DFT code | r2scan+rvv10 | 500 | K4Ca4Ge6F36 | 13.979 | 14 | −68453.31203 | 1.0491 7.7813 | 0.002 | 0.0007 |
| Our DFT code | r2scan+rvv10 | 500 | K4Ca4Ge6F36 | 14.046 | 14 | −68452.64985 | 1.0375 7.7223 | 0.005 | 0.0063 |
| Our DFT code | r2scan+rvv10 | 500 | K4Ca4Ge6F36 | 14.059 | 14 | −68452.74273 | 1.0660 7.7178 | −0.598 | 0.0044 |
| Our DFT code | r2scan+rvv10 | 500 | K4Ca4Ge6F36 | 14.038 | 14 | −68453.04507 | 1.1019 7.7402 | −0.594 | 0.0084 |
| Our DFT code | r2scan+rvv10 | 500 | K4Ca4Ge6F36 | 13.714 | 14 | −68453.09589 | 1.2333 8.0186 | 0.467 | 0.0079 |
| Our DFT code | r2scan+rvv10 | 500 | K4Ca4Ge6F36 | 13.827 | 14 | −68453.11587 | 1.1415 7.9190 | 0.083 | 0.0098 |
| Our DFT code | r2scan+rvv10 | 500 | K4Ca4Ge6F36 | 13.859 | 14 | −68453.11915 | 1.1143 7.8899 | −0.011 | 0.0076 |
| Our DFT code | r2scan+rvv10 | 500 | K4Ca4Ge6F36 | 13.874 | 14 | −68453.11872 | 1.0978 7.8755 | −0.041 | 0.0072 |
| Our DFT code | r2scan+rvv10 | 500 | K4Ca4Ge6F36 | 13.869 | 14 | −68453.11495 | 1.1200 7.8790 | −0.027 | 0.0110 |
| Our DFT code | r2scan+rvv10 | 500 | K4Ca4Ge6F36 | 13.857 | 14 | −68453.10445 | 1.1996 7.8851 | −0.015 | 0.0089 |
| Our DFT code | r2scan+rvv10 | 500 | K4Ca4Ge6F36 | 13.824 | 14 | −68453.06176 | 1.2742 7.9050 | 0.032 | 0.0092 |
| Our DFT code | r2scan+rvv10 | 500 | K4Ca4Ge6F36 | 13.851 | 14 | −68453.09899 | 1.2211 7.8891 | −0.011 | 0.0031 |
| Our DFT code | r2scan+rvv10 | 500 | K4Ca4Ge6F36 | 14.037 | 14 | −68452.81918 | 1.0325 7.7309 | 0.000 | 0.0082 |
| Our DFT code | r2scan+rvv10 | 500 | K4Ca4Ge6F36 | 14.038 | 14 | −68452.82553 | 1.0250 7.7314 | 0.005 | 0.0032 |
| Our DFT code | r2scan+rvv10 | 500 | K4Ca4Ge6F36 | 14.044 | 14 | −68452.82837 | 1.0126 7.7285 | −0.005 | 0.0092 |
